# A search for spin spirals for S87: NiH2BrN

Its self-consistent runs, the preliminary ones and those for corrections included. Energies and band edges depend on the cutoff and k-points, and different programs and functionals share no zero. A gap that is reported also takes in k-points off these meshes
| Program | Functional | Cutoff (eV) | Cell | Å³/atom | k-points | Energy (eV) | Band edges on its mesh (eV) | Pressure (GPa) | Largest force (eV/Å) |
| --- | --- | --- | --- | --- | --- | --- | --- | --- | --- |
| Our DFT code | r2scan+rvv10 (spin) | 500 | Ni4N4H8Br4 | 12.734 | 26 | −36216.00519 | 4.8513 6.0795 | −0.560 | 0.2017 |
| Our DFT code | r2scan+rvv10 (spin) | 500 | Ni2N2H4Br2 | 12.734 | 64 | −18107.97637 | 5.2215 6.1328 | −0.546 | 0.2329 |
| Our DFT code | r2scan+rvv10 (spin) | 500 | Ni4N4H8Br4 | 12.734 | 26 | −36215.80241 | 5.3989 5.9852 | −0.246 | 0.0482 |
| Our DFT code | r2scan+rvv10 (spin) | 500 | Ni4N4H8Br4 | 12.734 | 26 | −36215.92609 | 5.1111 5.9615 | −0.425 | 0.2592 |
| Our DFT code | r2scan+rvv10 (spin) | 500 | Ni4N4H8Br4 | 12.734 | 24 | −36215.99891 | 4.9047 6.0887 | −0.540 | 0.2024 |
| Our DFT code | r2scan+rvv10 (spin) | 500 | Ni4N4H8Br4 | 12.734 | 24 | −36215.79624 | 5.4019 5.9861 | −0.226 | 0.0491 |
| Our DFT code | r2scan+rvv10 (spin) | 500 | Ni4N4H8Br4 | 12.734 | 30 | −36215.96333 | 5.2185 6.1422 | −0.577 | 0.2274 |
| Our DFT code | r2scan+rvv10 (spin) | 500 | Ni4N4H8Br4 | 12.734 | 30 | −36215.84105 |  | −0.180 | 0.0218 |
| Our DFT code | r2scan+rvv10 (spin) | 500 | Ni4N4H8Br4 | 12.734 | 24 | −36215.88660 | 5.2169 6.0446 | −0.385 | 0.2192 |
| Our DFT code | r2scan+rvv10 (spin) | 500 | Ni4N4H8Br4 | 12.734 | 24 | −36215.87739 | 5.2179 6.0435 | −0.354 | 0.2221 |
| Our DFT code | r2scan+rvv10 (spin) | 500 | Ni4N4H8Br4 | 12.734 | 26 | −36215.83124 |  | −0.145 | 0.0238 |
| Our DFT code | r2scan+rvv10 (spin) | 500 | Ni2N2H4Br2 | 12.734 | 48 | −18107.91562 |  | −0.146 | 0.0238 |
| Our DFT code | r2scan+rvv10 (spin) | 500 | Ni4N4H8Br4 | 12.734 | 24 | −36215.83124 |  | −0.145 | 0.0238 |
| Our DFT code | r2scan+rvv10 (spin) | 500 | Ni4N4H8Br4 | 12.734 | 30 | −36215.83124 |  | −0.145 | 0.0238 |
| Our DFT code | r2scan+rvv10 (spin) | 500 | Ni4N4H8Br4 | 12.734 | 24 | −36215.83123 |  | −0.145 | 0.0238 |
| Our DFT code | r2scan+rvv10 (non-collinear) | 500 | Ni6N6H12Br6 | 12.734 | 22 | −54323.95238 | 5.2639 5.8851 |  |  |

Further known sources of error: the PAW files or their frozen cores.
